# A shear to the peak of the stress for S803: Lu9Nb2Tl

Its self-consistent runs, the preliminary ones and those for corrections included. Energies and band edges depend on the program, functional, cutoff and k-points. This build of our DFT code has its own zero of energy, so its totals and levels can't be compared with an earlier build's, and its gaps can differ too
| Program | Functional | Cutoff (eV) | Cell | Å³/atom | k-points | Energy (eV) | Pressure (GPa) | Largest force (eV/Å) |
| --- | --- | --- | --- | --- | --- | --- | --- | --- |
| Our DFT code | r2scan+rvv10 | 500 | Lu18Nb4Tl2 | 25.091 | 23 | −84.96649 | 0.003 | 0.0072 |
| Our DFT code | r2scan+rvv10 | 500 | Lu18Nb4Tl2 | 25.091 | 57 | −84.97128 | 0.002 | 0.0124 |
| Our DFT code | r2scan+rvv10 | 500 | Lu18Nb4Tl2 | 25.091 | 36 | −84.96077 | 0.005 | 0.0015 |
| Our DFT code | r2scan+rvv10 | 500 | Lu18Nb4Tl2 | 25.342 | 36 | −84.94187 | −0.624 | 0.0012 |
| Our DFT code | r2scan+rvv10 | 500 | Lu18Nb4Tl2 | 25.342 | 36 | −84.93946 | −0.639 | 0.0005 |
| Our DFT code | r2scan+rvv10 | 500 | Lu18Nb4Tl2 | 25.342 | 36 | −84.93833 | −0.632 | 0.0007 |
| Our DFT code | r2scan+rvv10 | 500 | Lu18Nb4Tl2 | 25.093 | 36 | −84.96084 | −0.000 | 0.0024 |
| Our DFT code | r2scan+rvv10 | 500 | Lu18Nb4Tl2 | 25.099 | 36 | −84.76439 | 0.059 | 0.0019 |
| Our DFT code | r2scan+rvv10 | 500 | Lu18Nb4Tl2 | 25.123 | 36 | −84.76456 | −0.002 | 0.0005 |
| Our DFT code | r2scan+rvv10 | 500 | Lu18Nb4Tl2 | 25.162 | 36 | −84.11700 | 0.101 | 0.0018 |
| Our DFT code | r2scan+rvv10 | 500 | Lu18Nb4Tl2 | 25.201 | 36 | −84.11510 | −0.003 | 0.0006 |
| Our DFT code | r2scan+rvv10 | 500 | Lu18Nb4Tl2 | 25.221 | 36 | −84.10952 | −0.061 | 0.0015 |
| Our DFT code | r2scan+rvv10 | 500 | Lu18Nb4Tl2 | 25.214 | 36 | −84.10404 | −0.047 | 0.0009 |
| Our DFT code | r2scan+rvv10 | 500 | Lu18Nb4Tl2 | 25.200 | 36 | −84.10043 | −0.014 | 0.0011 |
| Our DFT code | r2scan+rvv10 | 500 | Lu18Nb4Tl2 | 25.272 | 36 | −83.82122 | −0.095 | 0.0090 |
| Our DFT code | r2scan+rvv10 | 500 | Lu18Nb4Tl2 | 25.185 | 36 | −83.79216 | 0.368 | 0.0070 |
| Our DFT code | r2scan+rvv10 | 500 | Lu18Nb4Tl2 | 25.271 | 36 | −83.83363 | −0.017 | 0.0066 |
| Our DFT code | r2scan+rvv10 | 500 | Lu18Nb4Tl2 | 25.267 | 36 | −83.83348 | −0.002 | 0.0079 |
| Our DFT code | r2scan+rvv10 | 500 | Lu18Nb4Tl2 | 25.266 | 36 | −83.83360 | −0.001 | 0.0072 |
| Our DFT code | r2scan+rvv10 | 500 | Lu18Nb4Tl2 | 25.162 | 36 | −84.48945 | −0.020 | 0.0004 |
| Our DFT code | r2scan+rvv10 | 500 | Lu18Nb4Tl2 | 25.153 | 36 | −84.49319 | 0.006 | 0.0016 |
| Our DFT code | r2scan+rvv10 | 500 | Lu18Nb4Tl2 | 25.153 | 36 | −84.49577 | 0.008 | 0.0016 |
| Our DFT code | r2scan+rvv10 | 500 | Lu18Nb4Tl2 | 25.237 | 36 | −83.63599 | −0.037 | 0.0113 |
| Our DFT code | r2scan+rvv10 | 500 | Lu18Nb4Tl2 | 25.145 | 36 | −83.84947 | 0.518 | 0.0059 |
| Our DFT code | r2scan+rvv10 | 500 | Lu18Nb4Tl2 | 25.299 | 36 | −83.87015 | 0.089 | 0.0026 |
| Our DFT code | r2scan+rvv10 | 500 | Lu18Nb4Tl2 | 25.332 | 36 | −83.87143 | −0.004 | 0.0108 |
| Our DFT code | r2scan+rvv10 | 500 | Lu18Nb4Tl2 | 25.332 | 36 | −83.87131 | 0.000 | 0.0064 |
| Our DFT code | r2scan+rvv10 | 500 | Lu18Nb4Tl2 | 25.331 | 36 | −83.87132 | 0.001 | 0.0064 |
| Our DFT code | r2scan+rvv10 | 500 | Lu18Nb4Tl2 | 25.177 | 36 | −84.31236 | −0.007 | 0.0036 |
| Our DFT code | r2scan+rvv10 | 500 | Lu18Nb4Tl2 | 25.176 | 36 | −84.31599 | −0.002 | 0.0015 |
| Our DFT code | r2scan+rvv10 | 500 | Lu18Nb4Tl2 | 25.222 | 36 | −83.86904 | −0.023 | 0.0088 |
| Our DFT code | r2scan+rvv10 | 500 | Lu18Nb4Tl2 | 25.153 | 36 | −83.89201 | 0.231 | 0.0051 |
| Our DFT code | r2scan+rvv10 | 500 | Lu18Nb4Tl2 | 25.057 | 36 | −83.80274 | 0.720 | 0.0085 |
| Our DFT code | r2scan+rvv10 | 500 | Lu18Nb4Tl2 | 25.257 | 36 | −83.89713 | 0.071 | 0.0030 |
| Our DFT code | r2scan+rvv10 | 500 | Lu18Nb4Tl2 | 25.282 | 36 | −83.89713 | 0.008 | 0.0043 |
